# Searches of neighbouring compositions: HgXe2F6

DFT here is VASP in r²SCAN+rVV10. “The potential” is a learned interatomic potential.

XeF6, as DFT relaxed it:
P-1; a 5.422, b 7.688, c 9.677, α 95.6, β 105.4, γ 100.3
Xe 2i 0.119 0.714 0.369
Xe 2i 0.606 0.716 0.866
F 2i 0.224 0.939 0.487
F 2i 0.090 0.332 0.005
F 2i 0.074 0.328 0.495
F 2i 0.737 0.935 0.989
F 2i 0.639 0.147 0.220
F 2i 0.446 0.674 0.019
F 2i 0.671 0.156 0.733
F 2i 0.144 0.170 0.724
F 2i 0.832 0.834 0.769
F 2i 0.683 0.494 0.740
F 2i 0.810 0.494 0.246
F 2i 0.585 0.320 0.481
Xe has 6 F at 1.87–2.16 Å.

The relaxation of XeF6 on the coarser k-mesh, printed by the script:
step   energy/eV  volume/Å³  force/(eV/Å)  pressure/GPa  cycles
   1  -181.42134    404.185        1.1941         2.924       8
   2  -181.49002    396.153        1.0454          3.06      10
   3  -181.67034    391.368        0.5326         1.197      12
   4     -181.73     381.64        0.6654         0.668      11
   5  -181.68393    370.474        0.7773         0.555      11
   6  -181.62123    380.054        0.7515        -0.888      12
   7   -181.7254    392.596        0.3795        -1.146      11
   8  -181.75426    377.801        0.2399          0.06      11
   9   -181.7781    377.314        0.2665        -0.131      11
  10  -181.77433    382.734        0.1929        -0.348      10
  11  -181.79947    381.286         0.259         0.009      10
  12  -181.81201    379.433        0.0919        -0.048       9
  13  -181.81598    379.164         0.083        -0.137      11
  14  -181.81607    377.251        0.1288         0.025      10
  15  -181.81883    379.005        0.0809        -0.082      11
  16  -181.81953    377.892        0.0787        -0.068      10
  17  -181.82136    378.102        0.0183        -0.053      11

VASP's OSZICAR for XeF6, on the final 5×3×3 k-mesh:
       N       E                     dE             d eps       ncg     rms          rms(c)
DAV:   1    -0.181970025276E+03   -0.18197E+03   -0.34414E+00  8263   0.164E+01    0.213E+00
DAV:   2    -0.181819435608E+03    0.15059E+00   -0.46692E-01  8924   0.517E+00    0.852E-01
DAV:   3    -0.181822833064E+03   -0.33975E-02   -0.59511E-02  9095   0.149E+00    0.516E-01
DAV:   4    -0.181823295154E+03   -0.46209E-03   -0.92804E-03  9444   0.737E-01    0.139E-01
DAV:   5    -0.181823240744E+03    0.54409E-04   -0.10474E-03  9436   0.301E-01    0.514E-02
DAV:   6    -0.181823271292E+03   -0.30548E-04   -0.17312E-04  9228   0.107E-01    0.210E-02
DAV:   7    -0.181823285166E+03   -0.13874E-04   -0.11718E-05  4508   0.340E-02    0.588E-03
DAV:   8    -0.181823286160E+03   -0.99470E-06   -0.75388E-06  4484   0.310E-02
   1 F= -.18182329E+03 E0= -.18182329E+03  d E =-.245347E-34

XeF5, as DFT relaxed it:
P1; a 5.563, b 7.761, c 8.734, α 75.5, β 89.9, γ 90.0
Xe 0.344 0.557 0.926
Xe 0.069 0.546 0.409
Xe 0.843 0.014 0.919
Xe 0.569 0.025 0.436
F 0.867 0.255 0.919
F 0.824 0.715 0.297
F 0.125 0.550 0.755
F 0.005 0.766 0.930
F 0.119 0.447 0.092
F 0.821 0.415 0.549
F 0.587 0.568 0.773
F 0.815 0.194 0.327
F 0.587 0.484 0.079
F 0.316 0.379 0.517
F 0.505 0.805 0.917
F 0.319 0.155 0.297
F 0.620 0.123 0.752
F 0.367 0.317 0.924
F 0.625 0.023 0.090
F 0.326 0.854 0.548
F 0.087 0.086 0.766
F 0.315 0.682 0.265
F 0.086 0.005 0.072
F 0.817 0.889 0.578
Xe has 4 or 6 F at 1.87–2.11 Å.

The relaxation of XeF5 on the coarser k-mesh, printed by the script:
step   energy/eV  volume/Å³  force/(eV/Å)  pressure/GPa  cycles
   1  -166.89339    377.925        1.2201         2.479       8
   2  -166.92451    370.412        1.0818         2.697      10
   3  -166.97792    375.757        0.5401         1.043      11
   4  -167.03079    368.067        1.0455         0.282      12
   5  -167.07194    365.177        0.4009        -0.033      10
   6  -167.05301    367.544        0.5607        -0.267      12
   7  -167.04367    367.809        0.5815        -0.081      11
   8  -167.06963    368.538        0.3975          0.13      11
   9  -167.08468    367.238        0.1695         0.015      11
  10  -167.08291    366.618        0.1857          0.02      11
  11  -167.09737    366.162        0.0982        -0.052      11
  12   -167.0971    365.081        0.2061         0.018      11
  13  -167.10777    365.108        0.0692         0.061      10
  14  -167.10849    366.476        0.0468        -0.062      11
  15  -167.10949    365.765         0.044         -0.03      11
  16  -167.10968    365.046        0.0194         0.007      11

VASP's OSZICAR for XeF5, on the final 4×3×3 k-mesh:
       N       E                     dE             d eps       ncg     rms          rms(c)
DAV:   1    -0.167224307180E+03   -0.16722E+03   -0.28361E+00  5728   0.152E+01    0.189E+00
DAV:   2    -0.167107617165E+03    0.11669E+00   -0.39151E-01  6536   0.491E+00    0.763E-01
DAV:   3    -0.167109733971E+03   -0.21168E-02   -0.51278E-02  6680   0.132E+00    0.467E-01
DAV:   4    -0.167110238860E+03   -0.50489E-03   -0.83636E-03  6952   0.810E-01    0.134E-01
DAV:   5    -0.167110135722E+03    0.10314E-03   -0.98782E-04  6848   0.284E-01    0.438E-02
DAV:   6    -0.167110165023E+03   -0.29301E-04   -0.16010E-04  6464   0.883E-02    0.181E-02
DAV:   7    -0.167110173701E+03   -0.86780E-05   -0.91997E-06  3464   0.387E-02    0.507E-03
DAV:   8    -0.167110174514E+03   -0.81260E-06   -0.68505E-06  2936   0.273E-02
   1 F= -.16711017E+03 E0= -.16711017E+03  d E =-.287407E-14

HgXe2F14, as DFT relaxed it:
P-1; a 5.032, b 5.246, c 9.516, α 74.1, β 88.0, γ 82.2
Hg 1d 0.500 0.000 0.000
Xe 2i 0.001 0.378 0.246
F 2i 0.719 0.226 0.158
F 2i 0.229 0.042 0.283
F 2i 0.809 0.193 0.407
F 2i 0.194 0.403 0.407
F 2i 0.228 0.322 0.718
F 2i 0.826 0.719 0.000
F 2i 0.718 0.382 0.842
Hg has 2 F at 2.05 Å; Xe has 6 F at 1.88–2.03 Å.

The relaxation of HgXe2F14 on the coarser k-mesh, printed by the script:
step   energy/eV  volume/Å³  force/(eV/Å)  pressure/GPa  cycles
   1  -149.81572    250.424        1.1498         2.621      12
   2  -149.83534    245.448        1.1001         2.992      12
   3  -149.90511    245.099        0.7287         0.663      13
   4  -149.98976    237.976        0.1969         0.023      13
   5  -149.99303    239.727        0.1103         0.034      11
   6  -149.99682    240.148        0.0244         -0.01      11
   7  -149.99722    239.398         0.017         -0.05      12

VASP's OSZICAR for HgXe2F14, on the final 5×5×3 k-mesh:
       N       E                     dE             d eps       ncg     rms          rms(c)
DAV:   1    -0.150098928948E+03   -0.15010E+03   -0.25968E+00  9352   0.172E+01    0.198E+00
DAV:   2    -0.150000123002E+03    0.98806E-01   -0.28043E-01 10168   0.577E+00    0.102E+00
DAV:   3    -0.149997808610E+03    0.23144E-02   -0.49979E-02 10010   0.182E+00    0.515E-01
DAV:   4    -0.149997858033E+03   -0.49423E-04   -0.93023E-03 10680   0.939E-01    0.256E-01
DAV:   5    -0.149997745161E+03    0.11287E-03   -0.18024E-03 10711   0.511E-01    0.131E-01
DAV:   6    -0.149997684592E+03    0.60569E-04   -0.48748E-04 10328   0.278E-01    0.396E-02
DAV:   7    -0.149997671151E+03    0.13441E-04   -0.12138E-04 10984   0.119E-01    0.159E-02
DAV:   8    -0.149997664281E+03    0.68697E-05   -0.85995E-06  5016   0.483E-02    0.700E-03
DAV:   9    -0.149997656145E+03    0.81364E-05   -0.93748E-06  5096   0.202E-02    0.542E-03
DAV:  10    -0.149997654904E+03    0.12409E-05   -0.31718E-06  5248   0.214E-02
   1 F= -.14999765E+03 E0= -.14999765E+03  d E =-.214673E-48

XeF4, as DFT relaxed it:
P21/c; a 4.733, b 5.705, c 6.770, α 90.0, β 121.2, γ 90.0
Xe 2a 0.000 0.500 0.500
F 4e 0.426 0.664 0.634
F 4e 0.058 0.021 0.309
Xe has 4 F at 1.97 Å.

The relaxation of XeF4 on the coarser k-mesh, printed by the script:
step  energy/eV  volume/Å³  force/(eV/Å)  pressure/GPa  cycles
   1  -76.43802    170.072        0.2395        -1.824       9
   2  -76.45627    166.691        0.2516        -1.609      10
   3  -76.50477    159.171        0.1824         -0.78      10
   4  -76.51612    153.066        0.1045         0.264      10
   5  -76.52663    155.322        0.0708         0.113      11
   6  -76.52687    158.503        0.0981         0.069      11
   7  -76.53098    157.189        0.0157        -0.048       9
   8  -76.53081    156.421        0.0211        -0.021      10

VASP's OSZICAR for XeF4, on the final 5×4×4 k-mesh:
       N       E                     dE             d eps       ncg     rms          rms(c)
DAV:   1    -0.765749183814E+02   -0.76575E+02   -0.10489E+00  4140   0.131E+01    0.118E+00
DAV:   2    -0.765309857924E+02    0.43933E-01   -0.14955E-01  4992   0.421E+00    0.467E-01
DAV:   3    -0.765311113871E+02   -0.12559E-03   -0.22197E-02  5084   0.863E-01    0.283E-01
DAV:   4    -0.765313175610E+02   -0.20617E-03   -0.36491E-03  5272   0.823E-01    0.882E-02
DAV:   5    -0.765312143799E+02    0.10318E-03   -0.49978E-04  5696   0.256E-01    0.311E-02
DAV:   6    -0.765312454708E+02   -0.31091E-04   -0.66779E-05  4488   0.727E-02    0.970E-03
DAV:   7    -0.765312507462E+02   -0.52754E-05   -0.62013E-06  3432   0.236E-02    0.294E-03
DAV:   8    -0.765312488866E+02    0.18596E-05   -0.97903E-07  2176   0.132E-02
   1 F= -.76531249E+02 E0= -.76531249E+02  d E =-.270583E-18

XeF3, as DFT relaxed it:
P21/c; a 6.305, b 7.263, c 6.189, α 90.0, β 92.5, γ 90.0
Xe 2a 0.000 0.500 0.500
Xe 2d 0.500 0.500 0.000
F 4e 0.824 0.190 0.836
F 4e 0.211 0.098 0.526
F 4e 0.495 0.413 0.698
Xe has 2 or 4 F at 1.97–2.02 Å.

The relaxation of XeF3 on the coarser k-mesh, printed by the script:
step   energy/eV  volume/Å³  force/(eV/Å)  pressure/GPa  cycles
   1  -138.23113    308.864        0.2793        -1.436       9
   2    -138.263    302.724        0.2771         -1.25      10
   3   -138.3134    292.238        0.2061        -0.752      10
   4  -138.33948    282.158        0.1472        -0.067      11
   5  -138.34893    282.301         0.069         0.091      10
   6  -138.35501    285.336        0.0596         0.047      10
   7  -138.35717    285.811         0.022        -0.154       9
   8  -138.35927    283.812         0.033        -0.004      10
   9  -138.35966    283.157        0.0066         0.003      10

VASP's OSZICAR for XeF3, on the final 4×4×3 k-mesh:
       N       E                     dE             d eps       ncg     rms          rms(c)
DAV:   1    -0.138412063859E+03   -0.13841E+03   -0.18331E+00  3944   0.129E+01    0.136E+00
DAV:   2    -0.138360691951E+03    0.51372E-01   -0.24045E-01  4800   0.434E+00    0.612E-01
DAV:   3    -0.138359514914E+03    0.11770E-02   -0.39361E-02  5080   0.101E+00    0.381E-01
DAV:   4    -0.138359924097E+03   -0.40918E-03   -0.81333E-03  4816   0.102E+00    0.146E-01
DAV:   5    -0.138359592468E+03    0.33163E-03   -0.10781E-03  5080   0.325E-01    0.321E-02
DAV:   6    -0.138359639493E+03   -0.47025E-04   -0.27588E-04  4296   0.906E-02    0.194E-02
DAV:   7    -0.138359650488E+03   -0.10995E-04   -0.88237E-06  2768   0.275E-02    0.711E-03
DAV:   8    -0.138359651481E+03   -0.99236E-06   -0.42761E-06  2520   0.187E-02
   1 F= -.13835965E+03 E0= -.13835965E+03  d E =-.339097E-29

F, as DFT relaxed it:
C2/c; a 4.897, b 3.248, c 6.454, α 90.0, β 90.3, γ 90.0
F 8f 0.250 0.153 0.403
.

The relaxation of F on the coarser k-mesh, printed by the script:
step  energy/eV  volume/Å³  force/(eV/Å)  pressure/GPa  cycles
   1  -11.46921     64.891        0.2517         -0.49       9
   2  -11.47731     63.601        0.2609        -0.461      11
   3  -11.50383     59.038        0.2627        -0.284       9
   4  -11.52459     53.914        0.2438         0.162       8
   5  -11.52902     50.344        0.1375         0.698       9
   6  -11.53162     51.706        0.0215        -0.104      10
   7    -11.532     51.664        0.0271         -0.13      10
   8  -11.53315      51.13         0.053        -0.134       9
   9  -11.53276     50.848        0.0136         0.065       9
  10  -11.53375     51.375        0.0321          0.07       9
  11  -11.53367     51.364         0.029        -0.116      10
  12  -11.53381     51.331        0.0025        -0.001      10

VASP's OSZICAR for F, on the final 12×12×5 k-mesh:
       N       E                     dE             d eps       ncg     rms          rms(c)
DAV:   1    -0.115342276507E+02   -0.11534E+02   -0.59363E-01 11192   0.128E+01    0.487E-01
DAV:   2    -0.115349941301E+02   -0.76648E-03   -0.16588E-02 15028   0.133E+00    0.302E-01
DAV:   3    -0.115353210069E+02   -0.32688E-03   -0.26008E-03 15972   0.687E-01    0.821E-02
DAV:   4    -0.115352641374E+02    0.56870E-04   -0.61867E-05 18148   0.125E-01    0.510E-02
DAV:   5    -0.115352414338E+02    0.22704E-04   -0.94363E-05 17316   0.166E-01    0.502E-03
DAV:   6    -0.115352425618E+02   -0.11280E-05   -0.10299E-06  9624   0.115E-02
   1 F= -.11535243E+02 E0= -.11535243E+02  d E =-.145215E-12

HgF2, as DFT relaxed it:
Fm-3m; a 5.525, b 5.525, c 5.525, α 90.0, β 90.0, γ 90.0
Hg 4a 0.000 0.000 0.000
F 8c 0.250 0.250 0.750
Hg has 8 F at 2.39 Å.

The relaxation of HgF2 on the coarser k-mesh, printed by the script:
step  energy/eV  volume/Å³  force/(eV/Å)  pressure/GPa  cycles
   1  -59.24038     42.618             0        -1.201       9
   2  -59.24231     42.168             0        -0.058      12

VASP's OSZICAR for HgF2, on the final 7×7×7 k-mesh:
       N       E                     dE             d eps       ncg     rms          rms(c)
DAV:   1    -0.592592261069E+02   -0.59259E+02   -0.41080E-01  1520   0.872E+00    0.152E+00
DAV:   2    -0.592429870395E+02    0.16239E-01   -0.39716E-02  2192   0.360E+00    0.590E-01
DAV:   3    -0.592426134175E+02    0.37362E-03   -0.26537E-03  1984   0.877E-01    0.327E-01
DAV:   4    -0.592425889832E+02    0.24434E-04   -0.51162E-04  2176   0.434E-01    0.112E-01
DAV:   5    -0.592425827319E+02    0.62514E-05   -0.94808E-05  1968   0.238E-01    0.261E-02
DAV:   6    -0.592425824611E+02    0.27076E-06   -0.14763E-05  2192   0.978E-02    0.109E-02
DAV:   7    -0.592425839063E+02   -0.14452E-05   -0.11820E-06  1488   0.177E-02    0.383E-03
DAV:   8    -0.592425850669E+02   -0.11606E-05   -0.41975E-07  1408   0.751E-03    0.628E-04
DAV:   9    -0.592425850975E+02   -0.30630E-07   -0.92723E-08  1200   0.467E-03
   1 F= -.59242585E+02 E0= -.59242585E+02  d E =-.343019-127

The lowest states of the two searches for XeF6, in the potential:
group  atoms  Å³/atom  meV/atom
P-1       28    14.44       0.0
P-1       28    14.44       0.0
P21/c     28    14.61       0.8
P21/c     28    14.61       0.9
P1        14    14.63       1.3
P1        21    14.54       2.0
Pnma      28    14.62       2.0
Pnma      28    14.61       2.0
P1        28    14.55       2.1
P1        28    14.56       2.1
P-1       14    14.54       2.2
P-1       14    14.53       2.2

The lowest of them:
P-1; a 5.584, b 7.790, c 9.919, α 96.2, β 105.3, γ 100.2
Xe 2i 0.124 0.722 0.371
Xe 2i 0.606 0.720 0.868
F 2i 0.227 0.943 0.483
F 2i 0.104 0.332 0.015
F 2i 0.068 0.324 0.502
F 2i 0.734 0.935 0.988
F 2i 0.635 0.148 0.223
F 2i 0.453 0.672 0.018
F 2i 0.691 0.161 0.742
F 2i 0.137 0.175 0.719
F 2i 0.822 0.826 0.772
F 2i 0.618 0.501 0.744
F 2i 0.882 0.504 0.249
F 2i 0.592 0.319 0.482
Xe has 6 F at 1.85–2.02 Å.

The lowest states of the two searches for XeF4, in the potential:
group  atoms  Å³/atom  meV/atom
I4/m       5    15.24       0.0
I4/m       5    15.23       0.0
P21/c     10    15.77       1.5
P21/c     10    15.77       1.5
P21/c     10    16.20       5.6
P21/c     10    16.20       5.6
P-1       10    15.87       5.6
P-1       10    15.87       5.6
P21/c     20    15.94       6.0
P-1       10    15.96       6.0
P1        20    15.74       6.3
Pccn      20    16.09       7.2

The lowest of them:
I4/m; a 5.412, b 5.412, c 5.202, α 90.0, β 90.0, γ 90.0
Xe 2a 0.000 0.000 0.000
F 8h 0.312 0.179 0.000
Xe has 4 F at 1.95 Å.

The lowest states of the two searches for XeF5, in the potential:
group  atoms  Å³/atom  meV/atom
P1        24    15.75       0.0
P1        24    15.76       0.0
P1        24    15.71       0.1
P1        24    15.76       0.1
P1        24    15.42       0.3
P1        24    15.43       0.5
P-1       48    15.38       0.7
P-1       24    15.40       0.8
P-1       24    15.69       1.2
P21       24    15.56       1.4
P1        48    15.64       1.9
P-1       12    15.35       2.0

The lowest of them:
P1; a 5.683, b 7.758, c 8.843, α 75.8, β 89.9, γ 90.0
Xe 0.344 0.551 0.927
Xe 0.078 0.547 0.411
Xe 0.844 0.020 0.918
Xe 0.579 0.024 0.434
F 0.863 0.258 0.918
F 0.841 0.715 0.302
F 0.134 0.556 0.754
F 0.953 0.770 0.932
F 0.128 0.449 0.097
F 0.836 0.419 0.547
F 0.582 0.567 0.780
F 0.814 0.192 0.326
F 0.583 0.488 0.074
F 0.315 0.381 0.517
F 0.453 0.800 0.915
F 0.335 0.152 0.300
F 0.629 0.119 0.747
F 0.363 0.313 0.925
F 0.634 0.017 0.091
F 0.344 0.855 0.543
F 0.084 0.081 0.771
F 0.318 0.681 0.272
F 0.081 0.006 0.065
F 0.822 0.891 0.570
Xe has 4 or 6 F at 1.85–2.01 Å.

The lowest states of the two searches for XeF3, in the potential:
group  atoms  Å³/atom  meV/atom
P21/c     16    17.82       0.0
P21/c     16    17.83       0.0
P-1       32    18.01       0.9
P21/c     16    18.26       1.1
P-1        8    18.40       1.9
P-1        8    18.40       1.9
P-1       32    18.06       2.0
P-1       16    17.96       2.7
P-1       24    18.16       2.8
C2/m      16    19.39       2.8
C2/m      16    19.38       2.8
P21/c     16    17.94       3.6

The lowest of them:
P21/c; a 6.362, b 7.285, c 6.159, α 90.0, β 92.6, γ 90.0
Xe 2a 0.000 0.500 0.500
Xe 2d 0.500 0.500 0.000
F 4e 0.826 0.188 0.837
F 4e 0.219 0.100 0.529
F 4e 0.495 0.411 0.701
Xe has 2 or 4 F at 1.95–2.00 Å.

The lowest states of the two searches for HgXe2F14, in the potential:
group  atoms  Å³/atom  meV/atom
C2/m      34    14.73       0.0
P-1       17    14.71       0.0
P-1       51    14.80       0.0
P-1       17    14.78       0.0
P-1       51    14.98      10.3
P1        34    15.63      11.2
P21/c     34    15.46      11.8
P-1       17    14.86      11.9
P1        34    15.69      13.2
P-1       51    15.31      14.6
P1        34    15.73      15.5
P-1       34    14.72      16.0

The lowest of them:
P-1; a 5.071, b 5.240, c 9.847, α 74.6, β 88.2, γ 82.9
Hg 1d 0.500 0.000 0.000
Xe 2i 0.001 0.375 0.251
F 2i 0.727 0.232 0.161
F 2i 0.227 0.049 0.283
F 2i 0.814 0.188 0.403
F 2i 0.188 0.410 0.403
F 2i 0.226 0.331 0.717
F 2i 0.817 0.736 0.000
F 2i 0.726 0.393 0.839
Hg has 2 F at 1.99 Å; Xe has 6 F at 1.86–1.99 Å.

The lowest states of the two searches for HgXe2F12, in the potential:
group  atoms  Å³/atom  meV/atom
P-1       60    15.49       0.0
P1        30    16.32       1.5
P21       30    15.50       1.6
P-1       30    15.84       3.2
P1        30    15.34       4.3
P1        30    16.04       4.3
P1        30    15.86      10.5
P1        30    16.43      10.8
P1        30    17.29      12.2
P-1       30    16.23      12.5
P1        60    15.65      13.8
P1        30    15.51      13.9

The lowest of them:
P-1; a 6.674, b 7.707, c 18.249, α 89.2, β 86.4, γ 82.6
Hg 2i 0.237 0.585 0.515
Hg 2i 0.751 0.924 0.516
Xe 2i 0.573 0.650 0.094
Xe 2i 0.449 0.340 0.313
Xe 2i 0.071 0.150 0.095
Xe 2i 0.955 0.835 0.316
F 2i 0.479 0.866 0.146
F 2i 0.534 0.523 0.424
F 2i 0.222 0.761 0.353
F 2i 0.316 0.570 0.121
F 2i 0.457 0.833 0.522
F 2i 0.980 0.674 0.467
F 2i 0.335 0.226 0.070
F 2i 0.092 0.399 0.676
F 2i 0.666 0.431 0.042
F 2i 0.516 0.554 0.268
F 2i 0.224 0.357 0.397
F 2i 0.097 0.747 0.232
F 2i 0.220 0.370 0.259
F 2i 0.410 0.105 0.325
F 2i 0.438 0.745 0.776
F 2i 0.277 0.736 0.661
F 2i 0.024 0.633 0.854
F 2i 0.989 0.044 0.427
F 2i 0.812 0.073 0.120
F 2i 0.836 0.727 0.068
F 2i 0.164 0.931 0.043
F 2i 0.029 0.048 0.272
F 2i 0.702 0.865 0.386
F 2i 0.749 0.863 0.251
Hg has 2 or 6 F at 2.02–2.48 Å; Xe has 4 or 6 F at 1.85–2.07 Å.
